# Inelastic neutron scattering: TbPrHf2F14, polymorph F2

The nominal charges in TbPrHf2F14 are Tb +3, Pr +3, Hf +4 and F -1.

Inelastic neutron scattering of polymorph F2: peaks of a powder's coherent one-phonon spectrum at 20 K, from the learned potential's phonons, averaged over Q from 2 to 10 1/Å
Polymorph F2 is an ensemble of orderings, and the values are those of ordering S18 (C2, 36 atoms) alone. It stands for 72% of the weight at 300 K, which is its own and that of any other orderings that weren't calculated and are assigned to it. It is periodic, so disorder among the sites isn't included.
A peak is a bin, 1.01 meV wide, that stands over three combined standard errors above the dip between it and any higher one. The search starts after the first bin that lies wholly above 0.1 THz, and at most the ten highest are listed.
| Energy (meV) | THz | S (fm² per meV and atom) | Standard error of S over ten batches of directions |
| --- | --- | --- | --- |
| 6.6 | 1.59 | 0.1619 | ±0.0037 |
| 10.6 | 2.57 | 0.1595 | ±0.0018 |
| 27.9 | 6.74 | 0.0959 | ±0.0014 |
| 37.0 | 8.94 | 0.0664 | ±0.0007 |
| 46.1 | 11.15 | 0.0266 | ±0.0006 |
| 50.1 | 12.13 | 0.0371 | ±0.0005 |
| 55.2 | 13.35 | 0.0548 | ±0.0006 |
| 57.2 | 13.84 | 0.0770 | ±0.0008 |
| 70.4 | 17.02 | 0.0143 | ±0.0004 |
| 76.5 | 18.49 | 0.0300 | ±0.0005 |

Limits and warnings
The bars cover the sampling alone. Incoherent scattering, absorption, scattering by several phonons and the modes' widths are left out, as is which Q and E an instrument can reach.
With the force constants interpolated between the supercell's own wave vectors, ordering S16 has imaginary modes down to 0.18i THz, which are left out of any sum that meets them. At q = (−1/30, 1/10, 1/10) in the conventional cell's reciprocal axes, interpolation gives 0.18i THz, and a supercell that holds that wave vector gives 0.31 THz. So that mode is an artefact of the interpolation.
For Tb in ordering S16 41% of the rms force isn't harmonic at 600 K, so that element's motion is rough from there.
No separate long-range electric term is added to the phonons, so the splitting of longitudinal from transverse optical modes is missing at Γ and rough near it.

Wall time and hardware
The phonons, the pair distributions and the neutron spectra together, in the learned potential, for ordering S18 (36 atoms in the cell): 28 s on one H100 and 20 CPU cores, both shared with up to five other calculations.
The phonons, the pair distributions and the neutron spectra together, in the learned potential, for ordering S16 (36 atoms in the cell): 30 s on one H100 and 20 CPU cores, both shared with up to five other calculations.
